# A swap for F2-6: Ba3Ta4Ga13

Its self-consistent runs, the preliminary ones and those for corrections included. Energies and band edges depend on the cutoff and k-points, and different programs and functionals share no zero
| Program | Functional | Cutoff (eV) | Cell | Å³/atom | k-points | Energy (eV) | Pressure (GPa) | Largest force (eV/Å) |
| --- | --- | --- | --- | --- | --- | --- | --- | --- |
| Our DFT code | r2scan+rvv10 | 500 | Ba6Ta8Ga26 | 21.609 | 6 | −213835.81268 | −0.335 | 0.0355 |
| Our DFT code | r2scan+rvv10 | 500 | Ba6Ta8Ga26 | 21.514 | 18 | −213835.85961 | 0.003 | 0.0088 |
| Our DFT code | r2scan+rvv10 | 500 | Ba6Ta8Ga26 | 21.514 | 36 | −213835.84783 | −0.014 | 0.0250 |
| Our DFT code | r2scan+rvv10 | 500 | Ba12Ta16Ga52 | 21.514 | 4 | −427671.53940 | −0.162 | 0.0203 |
| Our DFT code | r2scan+rvv10 (spin) | 500 | Ba12Ta16Ga52 | 21.514 | 4 | −427671.53940 | −0.162 | 0.0203 |
| Our DFT code | r2scan+rvv10 | 500 | Ba12Ta16Ga52 | 21.514 | 4 | −427671.56044 | −0.183 | 0.0100 |
| Our DFT code | r2scan+rvv10 (spin) | 500 | Ba12Ta16Ga52 | 21.514 | 4 | −427671.56044 | −0.183 | 0.0099 |
| Our DFT code | r2scan+rvv10 | 500 | Ba12Ta16Ga52 | 21.514 | 4 | −427671.20727 | −0.002 | 0.0193 |
| Our DFT code | r2scan+rvv10 (spin) | 500 | Ba12Ta16Ga52 | 21.514 | 4 | −427671.20727 | −0.002 | 0.0193 |
| Our DFT code | r2scan+rvv10 | 500 | Ba6Ta8Ga26 | 21.514 | 64 | −213835.84868 | −0.007 | 0.0233 |
| Our DFT code | r2scan+rvv10 | 500 | Ba6Ta8Ga26 | 21.514 | 20 | −213835.85600 |  |  |
| Our DFT code | r2scan+rvv10 | 500 | Ba6Ta8Ga26 | 21.514 | 8 | −213835.78145 | 0.026 | 0.0681 |
| Our DFT code | r2scan+rvv10 | 500 | Ba12Ta16Ga52 | 21.514 | 32 | −427671.70821 | −0.218 | 0.0742 |
| Our DFT code | r2scan+rvv10 | 500 | Ba12Ta16Ga52 | 21.514 | 32 | −427671.73369 | −0.190 | 0.0671 |
| Our DFT code | r2scan+rvv10 | 500 | Ba12Ta16Ga52 | 21.514 | 4 | −427671.57185 | −0.021 | 0.0185 |
| Our DFT code | r2scan+rvv10 | 500 | Ba12Ta16Ga52 | 21.514 | 32 | −427671.68725 | −0.058 | 0.0705 |
